# Phonons of S2 in DFT: RbCu2BO3

Calculated with VASP (r²SCAN+rVV10) and phonopy.

## The displacements

| Run | Atom | Displacement (Å) | Energy above the undisplaced cell (meV) | Restoring force over displacement (eV/Å²) | Electronic steps |
| --- | --- | --- | --- | --- | --- |
| 1 | B 1 | 0.0185 0.0000 0.0077 | 9.27 | 47.465 | 18 |
| 2 | B 1 | 0.0000 0.0200 0.0000 | 9.33 | 44.334 | 17 |
| 3 | B 1 | 0.0000 0.0000 0.0200 | 3.31 | 15.177 | 15 |
| 4 | O 13 | 0.0185 0.0000 0.0077 | 8.46 | 41.113 | 40 |
| 5 | O 13 | 0.0000 0.0200 0.0000 | 3.93 | 18.392 | 20 |
| 6 | O 13 | 0.0000 0.0000 0.0200 | 1.12 | 4.178 | 19 |
| 7 | O 25 | 0.0185 0.0000 0.0077 | 5.23 | 27.418 | 18 |
| 8 | O 25 | 0.0000 0.0200 0.0000 | 7.48 | 34.641 | 20 |
| 9 | O 25 | 0.0000 0.0000 0.0200 | 0.74 | 2.319 | 29 |
| 10 | O 37 | 0.0185 0.0000 0.0077 | 3.46 | 15.757 | 16 |
| 11 | O 37 | 0.0000 0.0200 0.0000 | 9.48 | 42.695 | 16 |
| 12 | O 37 | 0.0000 0.0000 0.0200 | 1.04 | 3.799 | 16 |
| 13 | Cu 49 | 0.0185 0.0000 0.0077 | 5.63 | 26.830 | 16 |
| 14 | Cu 49 | 0.0000 0.0200 0.0000 | 1.42 | 5.716 | 17 |
| 15 | Cu 49 | 0.0000 0.0000 0.0200 | 0.89 | 3.035 | 17 |
| 16 | Cu 55 | 0.0185 0.0000 0.0077 | 2.96 | 13.361 | 16 |
| 17 | Cu 55 | 0.0000 0.0200 0.0000 | 4.60 | 21.865 | 19 |
| 18 | Cu 55 | 0.0000 0.0000 0.0200 | 0.95 | 3.358 | 40 |
| 19 | Cu 61 | 0.0185 0.0000 0.0077 | 1.52 | 6.500 | 20 |
| 20 | Cu 61 | 0.0000 0.0200 0.0000 | 5.66 | 27.899 | 16 |
| 21 | Cu 61 | 0.0000 0.0000 0.0200 | 0.88 | 3.326 | 17 |
| 22 | Rb 73 | 0.0185 0.0000 0.0077 | 0.98 | 2.791 | 17 |
| 23 | Rb 73 | 0.0000 0.0200 0.0000 | 0.72 | 2.217 | 15 |
| 24 | Rb 73 | 0.0000 0.0000 0.0200 | 1.15 | 4.329 | 17 |
| 25 | B 1 | −0.0185 0.0000 −0.0077 | 9.65 | 44.453 | 26 |
| 26 | B 1 | 0.0000 −0.0200 0.0000 | 9.10 | 45.043 | 19 |
| 27 | B 1 | 0.0000 0.0000 −0.0200 | 3.31 | 15.163 | 16 |
| 28 | O 13 | −0.0185 0.0000 −0.0077 | 7.84 | 37.693 | 40 |
| 29 | O 13 | 0.0000 −0.0200 0.0000 | 3.80 | 17.506 | 21 |
| 30 | O 13 | 0.0000 0.0000 −0.0200 | 1.11 | 4.189 | 16 |
| 31 | O 25 | −0.0185 0.0000 −0.0077 | 6.06 | 26.293 | 15 |
| 32 | O 25 | 0.0000 −0.0200 0.0000 | 7.11 | 35.561 | 20 |
| 33 | O 25 | 0.0000 0.0000 −0.0200 | 0.75 | 2.368 | 18 |
| 34 | O 37 | −0.0185 0.0000 −0.0077 | 3.42 | 15.884 | 19 |
| 35 | O 37 | 0.0000 −0.0200 0.0000 | 8.41 | 44.046 | 20 |
| 36 | O 37 | 0.0000 0.0000 −0.0200 | 1.04 | 3.843 | 23 |
| 37 | Cu 61 | −0.0185 0.0000 −0.0077 | 1.58 | 6.324 | 18 |
| 38 | Cu 61 | 0.0000 −0.0200 0.0000 | 5.93 | 27.264 | 25 |
| 39 | Cu 61 | 0.0000 0.0000 −0.0200 | 0.95 | 2.962 | 19 |
| 40 | Rb 73 | −0.0185 0.0000 −0.0077 | 0.70 | 2.856 | 16 |
| 41 | Rb 73 | 0.0000 −0.0200 0.0000 | 0.73 | 2.256 | 24 |
| 42 | Rb 73 | 0.0000 0.0000 −0.0200 | 1.15 | 4.331 | 15 |
| 43 | Cu 49 | −0.0185 0.0000 −0.0077 | 5.63 | 26.824 | 21 |
| 44 | Cu 49 | 0.0000 −0.0200 0.0000 | 1.43 | 5.715 | 18 |
| 45 | Cu 49 | 0.0000 0.0000 −0.0200 | 0.89 | 3.032 | 15 |
| 46 | Cu 55 | −0.0185 0.0000 −0.0077 | 2.96 | 13.363 | 20 |
| 47 | Cu 55 | 0.0000 −0.0200 0.0000 | 4.60 | 21.866 | 18 |
| 48 | Cu 55 | 0.0000 0.0000 −0.0200 | 0.95 | 3.361 | 40 |

## The run that the report quotes

```
DAV:  12    -0.866153161927E+03    0.60202E-05   -0.10183E-04  9792   0.385E-02    0.155E+00
DAV:  13    -0.866153144010E+03    0.17917E-04   -0.14778E-04  9192   0.634E-02    0.561E-01
DAV:  14    -0.866153044564E+03    0.99445E-04   -0.12782E-04  8696   0.111E-01    0.157E-01
DAV:  15    -0.866153041043E+03    0.35207E-05   -0.10087E-04  9768   0.290E-02    0.144E-01
DAV:  16    -0.866153036888E+03    0.41557E-05   -0.99860E-06  5576   0.181E-02    0.103E-01
DAV:  17    -0.866153025568E+03    0.11319E-04   -0.18056E-05  6528   0.381E-02    0.687E-02
DAV:  18    -0.866153024163E+03    0.14053E-05   -0.17760E-05  6408   0.191E-02
   1 F= -.86615302E+03 E0= -.86615302E+03  d E =-.121609E-13
```

```
  FREE ENERGIE OF THE ION-ELECTRON SYSTEM (eV)
  ---------------------------------------------------
  free  energy   TOTEN  =      -866.15302416 eV

  energy  without entropy=     -866.15302416  energy(sigma->0) =     -866.15302416
 POSITION                                       TOTAL-FORCE (eV/Angst)
 -----------------------------------------------------------------------------------
      2.55529      9.95774      2.06847        -0.959031     -0.103363     -0.115313
      2.53682      9.95774      6.18238         0.014008     -0.008584      0.001328
      2.53682      9.95774     10.30396         0.014003     -0.009331      0.000992
      7.49413      7.25757     14.42555         0.026383      0.000529      0.000297
      7.49413      7.25757      6.18238         0.026413      0.007186      0.000347
      7.49413      7.25757     10.30396         0.024093      0.006304     -0.000258
      2.42048      4.21930      2.06079        -0.017836     -0.005709     -0.000208
      2.42048      4.21930      6.18238        -0.021499     -0.007408     -0.000436
      2.42048      4.21930     10.30396        -0.021095     -0.007526      0.000123
      7.37779      1.51914     14.42555        -0.007620      0.008864     -0.000080
      7.37779      1.51914      6.18238        -0.015317      0.004251      0.000090
      7.37779      1.51914     10.30396        -0.018489      0.008215     -0.000558
      1.07034      4.28620      2.06079        -0.006125     -0.002310     -0.000063
      1.07034      4.28620      6.18238        -0.004980     -0.000684      0.000817
      1.07034      4.28620     10.30396        -0.005051     -0.000748     -0.000346
      6.02765      1.45224     14.42555        -0.019298     -0.007052     -0.000891
      6.02765      1.45224      6.18238        -0.008898      0.000934     -0.000448
      6.02765      1.45224     10.30396        -0.006784     -0.000126      0.000700
      3.88696     10.02463      2.06079         0.565516      0.025259      0.034597
      3.88696     10.02463      6.18238         0.007729     -0.001024     -0.003756
      3.88696     10.02463     10.30396         0.008929     -0.000367      0.002466
      8.84427      7.19067     14.42555         0.000653      0.002093     -0.001525
      8.84427      7.19067      6.18238         0.000334     -0.000151     -0.000172
      8.84427      7.19067     10.30396         0.003104      0.000392      0.001221
      3.18320      5.40343      2.06079         0.028393     -0.018852     -0.001042
      3.18320      5.40343      6.18238         0.027412     -0.011155     -0.000008
      3.18320      5.40343     10.30396         0.027439     -0.011596     -0.000521
      8.14051      0.33501     14.42555         0.021696      0.011302     -0.000435
      8.14051      0.33501      6.18238         0.021824      0.013789     -0.001274
      8.14051      0.33501     10.30396         0.026019      0.010633      0.000210
      1.77410     11.14186      2.06079         0.150823     -0.110154      0.031349
      1.77410     11.14186      6.18238        -0.025206     -0.011566      0.000845
      1.77410     11.14186     10.30396        -0.026241     -0.011160     -0.001291
      6.73140      6.07345     14.42555        -0.026139      0.013780      0.000312
      6.73140      6.07345      6.18238        -0.029514      0.010790      0.000046
      6.73140      6.07345     10.30396        -0.027844      0.011319      0.000552
      6.80508      8.43290     14.42555        -0.008638     -0.024199     -0.000553
      6.80508      8.43290      6.18238        -0.006119     -0.030407     -0.002076
      6.80508      8.43290     10.30396        -0.004676     -0.029447      0.001383
      3.10953      3.04398      2.06079         0.007043      0.030335     -0.000337
      3.10953      3.04398      6.18238         0.002867      0.030086      0.000526
      3.10953      3.04398     10.30396         0.002771      0.030809      0.000460
      8.06683      2.69446     14.42555        -0.002984     -0.035634      0.000073
      8.06683      2.69446      6.18238         0.000661     -0.030050      0.000198
      8.06683      2.69446     10.30396         0.001193     -0.031472      0.000949
      1.84778      8.78241      2.06079         0.191936      0.197081      0.038379
      1.84778      8.78241      6.18238        -0.000080      0.032343      0.000858
      1.84778      8.78241     10.30396        -0.000169      0.032490     -0.002742
      4.95730      5.73844      2.06079        -0.003442     -0.000644     -0.000024
      4.95730      5.73844      6.18238         0.000230     -0.000032     -0.000048
      4.95730      5.73844     10.30396        -0.000431     -0.000183      0.000023
      0.00000      0.00000      2.06079         0.022564     -0.013912      0.003186
      0.00000      0.00000      6.18238         0.000357     -0.000096     -0.000112
      0.00000      0.00000     10.30396         0.002590     -0.000440      0.000024
      0.00000      5.73844      2.06079         0.000196      0.000702      0.000072
      0.00000      5.73844      6.18238         0.000046     -0.000042      0.000071
      0.00000      5.73844     10.30396         0.000380     -0.000315     -0.000107
      4.95730      0.00000      2.06079         0.038651      0.031590      0.002551
      4.95730      0.00000      6.18238         0.001249      0.001047      0.000043
      4.95730      0.00000     10.30396         0.000302      0.000358     -0.000022
      2.50905      1.34282      2.06079        -0.018675      0.001905      0.004698
      2.50905      1.34282      6.18238         0.000488      0.009275      0.003041
      2.50905      1.34282     10.30396         0.000474      0.008957      0.003031
      7.46635      4.39562     14.42555         0.000821     -0.007796      0.002993
      7.46635      4.39562      6.18238         0.001471     -0.009008      0.002888
      7.46635      4.39562     10.30396         0.001048     -0.008908      0.002917
      2.44825      7.08125      2.06079        -0.004647      0.021210     -0.000161
      2.44825      7.08125      6.18238        -0.000725      0.008666     -0.003038
      2.44825      7.08125     10.30396        -0.000762      0.009283     -0.002818
      7.40556     10.13406     14.42555         0.002139     -0.009070     -0.002992
      7.40556     10.13406      6.18238         0.000195     -0.007744     -0.003047
      7.40556     10.13406     10.30396        -0.000399     -0.008630     -0.003023
      5.02111      3.00088      4.12158        -0.009206      0.002580      0.001133
      5.02111      3.00088      8.24317        -0.007965      0.000853     -0.000601
      5.02111      3.00088     12.36475        -0.009451      0.002777     -0.001083
      0.06381      2.73756      4.12158        -0.007113     -0.001481     -0.001765
      0.06381      2.73756      8.24317        -0.007215     -0.000207     -0.000709
      0.06381      2.73756     12.36476        -0.006818     -0.001209      0.002022
      4.89349      8.47599      4.12159         0.015376     -0.009838      0.012247
      4.89349      8.47599      8.24317         0.008097     -0.001019     -0.000217
      4.89349      8.47599     12.36475         0.009941     -0.006418     -0.008628
      9.85080      8.73932      4.12158         0.017532      0.005364      0.010104
      9.85080      8.73932      8.24317         0.012354      0.003385     -0.007025
      9.85080      8.73932     12.36476         0.008738      0.000331     -0.000407
 -----------------------------------------------------------------------------------
    total drift:                                0.000185     -0.000334     -0.000043
```

## Frequencies at the wave vectors that the supercell holds, in THz

(−0.333, 0.333, 0.000): 0.66 0.85 0.91 1.01 1.15 1.17 1.25 1.53 1.66 1.73 1.73 1.75 1.90 2.08 2.10 2.25 2.71 2.95 2.99 3.08 3.18 3.28 3.40 3.54 3.59 3.63 3.75 3.77 3.94 3.95 4.05 4.19 4.37 4.48 4.82 5.19 5.26 5.38 5.70 5.70 6.47 6.58 6.89 6.94 7.54 7.62 7.86 8.12 10.00 10.47 10.89 11.13 12.44 12.50 13.77 13.88 14.73 14.99 17.61 17.71 20.42 20.43 20.45 20.47 20.70 20.86 21.30 21.61 21.85 21.98 22.64 22.85 29.25 29.39 29.54 29.69 35.05 35.37 35.97 36.29 39.80 39.95 40.33 40.70

Further known sources of error: the phonons' missing dipole–dipole term.
